# Tests for magnetic moments: SrVPo3

The nominal charges in SrVPo3 are Sr +2, V +4 and Po -2.

Our DFT code, spin-polarised r²SCAN+U with U in eV of V 4.06, polymorph S26, seeded moments: free atoms (some lines and columns)
Crystal: 60 atoms, lattice volume = 1979.948 Å³
Starting moments: Σ|m| = 13.63 μB on 21 of 60 sites
SCF iter   1: F=-685574.385587 eV  dr2=7.10e2  M=13.264 μB ∫|m|=16.636 μB
SCF iter   2: F=-686119.332128 eV  dr2=1.50e2  M=24.416 μB ∫|m|=31.752 μB
SCF iter   9: F=-686247.011199 eV  dr2=8.55e0  M=29.039 μB ∫|m|=43.424 μB
SCF iter  17: F=-686255.349141 eV  dr2=2.40e-6  M=30.650 μB ∫|m|=42.187 μB
SCF converged after 17 iterations
Magnetization: 30.6499 μB (585.3249 up, 554.6751 down)
Absolute magnetization: 42.2899 μB (∫|ρ↑−ρ↓|, with the PAW one-centre terms)
E sigma→0 (E₀):  -686255.340314 eV

Our DFT code, spin-polarised r²SCAN+U with U in eV of V 4.06, polymorph S26, seeded moments: nominal charges (some lines and columns)
Crystal: 60 atoms, lattice volume = 1979.948 Å³
Starting moments: Σ|m| = 13.03 μB on 21 of 60 sites
SCF iter   1: dr2=8.33e2  M=12.278 μB ∫|m|=13.580 μB
SCF iter   2: dr2=1.25e2  M=19.286 μB ∫|m|=21.821 μB
SCF iter  10: F=-686244.936335 eV  dr2=7.82e0  M=26.573 μB ∫|m|=36.006 μB
SCF iter  19: F=-686255.349142 eV  dr2=2.53e-6  M=30.652 μB ∫|m|=42.182 μB
SCF converged after 19 iterations
Magnetization: 30.6519 μB (585.3260 up, 554.6740 down)
Absolute magnetization: 42.2854 μB (∫|ρ↑−ρ↓|, with the PAW one-centre terms)
E sigma→0 (E₀):  -686255.340337 eV

Our DFT code, spin-polarised r²SCAN+U with U in eV of V 4.06, polymorph S26, seeded moments: last state (some lines and columns)
Crystal: 60 atoms, lattice volume = 1979.948 Å³
Starting moments: Σ|m| = 37.56 μB on 24 of 60 sites
SCF iter   1: dr2=2.53e2  M=33.361 μB ∫|m|=39.126 μB
SCF iter   2: dr2=9.33e1  M=34.701 μB ∫|m|=41.880 μB
SCF iter   8: dr2=1.41e-1  M=30.611 μB ∫|m|=42.413 μB
SCF iter  15: F=-686255.349099 eV  dr2=2.98e-5  M=30.671 μB ∫|m|=42.172 μB
SCF converged after 15 iterations
Magnetization: 30.6712 μB (585.3356 up, 554.6644 down)
Absolute magnetization: 42.2751 μB (∫|ρ↑−ρ↓|, with the PAW one-centre terms)
E sigma→0 (E₀):  -686255.340505 eV

Our DFT code, spin-polarised r²SCAN+U with U in eV of V 4.12, polymorph S11, seeded moments: free atoms (some lines and columns)
Crystal: 60 atoms, lattice volume = 1969.707 Å³
Starting moments: Σ|m| = 12.79 μB on 16 of 60 sites
SCF iter   1: F=-685675.830498 eV  dr2=6.07e2  M=13.219 μB ∫|m|=16.556 μB
SCF iter   2: F=-686087.189512 eV  dr2=1.80e2  M=20.165 μB ∫|m|=28.305 μB
SCF iter  10: F=-686248.709690 eV  dr2=2.33e0  M=28.001 μB ∫|m|=44.372 μB
SCF iter  18: F=-686250.786531 eV  dr2=2.84e-6  M=28.017 μB ∫|m|=43.908 μB
SCF converged after 18 iterations
Magnetization: 28.0169 μB (584.0084 up, 555.9916 down)
Absolute magnetization: 44.0398 μB (∫|ρ↑−ρ↓|, with the PAW one-centre terms)
E sigma→0 (E₀):  -686250.777704 eV

Our DFT code, spin-polarised r²SCAN+U with U in eV of V 4.12, polymorph S11, seeded moments: nominal charges (some lines and columns)
Crystal: 60 atoms, lattice volume = 1969.707 Å³
Starting moments: Σ|m| = 12.19 μB on 16 of 60 sites
SCF iter   1: dr2=6.76e2  M=13.772 μB ∫|m|=14.702 μB
SCF iter   2: dr2=4.05e2  M=19.066 μB ∫|m|=21.998 μB
SCF iter  14: F=-686250.310833 eV  dr2=1.32e-1  M=24.075 μB ∫|m|=41.370 μB
SCF iter  27: F=-686250.581615 eV  dr2=5.62e-6  M=24.035 μB ∫|m|=40.370 μB
SCF converged after 27 iterations
Magnetization: 24.0352 μB (582.0176 up, 557.9824 down)
Absolute magnetization: 40.6730 μB (∫|ρ↑−ρ↓|, with the PAW one-centre terms)
E sigma→0 (E₀):  -686250.575444 eV

Our DFT code, spin-polarised r²SCAN+U with U in eV of V 4.12, polymorph S11, seeded moments: last state (some lines and columns)
Crystal: 60 atoms, lattice volume = 1969.707 Å³
Starting moments: Σ|m| = 38.71 μB on 31 of 60 sites
SCF iter   1: dr2=2.74e2  M=31.215 μB ∫|m|=39.106 μB
SCF iter   2: dr2=9.24e1  M=31.224 μB ∫|m|=40.092 μB
SCF iter  10: F=-686250.777112 eV  dr2=1.37e-2  M=28.061 μB ∫|m|=44.066 μB
SCF iter  18: F=-686250.786137 eV  dr2=1.15e-5  M=28.018 μB ∫|m|=43.971 μB
SCF converged after 18 iterations
Magnetization: 28.0176 μB (584.0088 up, 555.9912 down)
Absolute magnetization: 44.1037 μB (∫|ρ↑−ρ↓|, with the PAW one-centre terms)
E sigma→0 (E₀):  -686250.777210 eV

Our DFT code, spin-polarised r²SCAN+U with U in eV of V 4.1, polymorph S27, seeded moments: free atoms (some lines and columns)
Crystal: 20 atoms, lattice volume = 686.847 Å³
Starting moments: Σ|m| = 4 μB on 4 of 20 sites
SCF iter   1: F=-228373.632673 eV  dr2=4.00e2  M=5.370 μB ∫|m|=6.399 μB
SCF iter   2: F=-228561.881966 eV  dr2=2.03e2  M=6.633 μB ∫|m|=7.820 μB
SCF iter  30: F=-228749.828631 eV  dr2=5.30e-3  M=12.007 μB ∫|m|=14.788 μB
SCF iter  59: F=-228749.854037 eV  dr2=4.94e-6  M=12.633 μB ∫|m|=14.724 μB
SCF converged after 59 iterations
Magnetization: 12.6334 μB (196.3167 up, 183.6833 down)
Absolute magnetization: 14.7603 μB (∫|ρ↑−ρ↓|, with the PAW one-centre terms)
E sigma→0 (E₀):  -228749.848241 eV

Our DFT code, spin-polarised r²SCAN+U with U in eV of V 4.1, polymorph S27, seeded moments: nominal charges (some lines and columns)
Crystal: 20 atoms, lattice volume = 686.847 Å³
Starting moments: Σ|m| = 3.8 μB on 4 of 20 sites
SCF iter   1: dr2=5.76e2  M=4.508 μB ∫|m|=5.014 μB
SCF iter   2: dr2=1.21e2  M=6.170 μB ∫|m|=6.854 μB
SCF iter   9: dr2=1.04e0  M=7.474 μB ∫|m|=9.248 μB
SCF iter  17: F=-228749.805289 eV  dr2=7.99e-7  M=11.000 μB ∫|m|=14.302 μB
SCF converged after 17 iterations
Magnetization: 11.0000 μB (195.5000 up, 184.5000 down)
Absolute magnetization: 14.3424 μB (∫|ρ↑−ρ↓|, with the PAW one-centre terms)
E sigma→0 (E₀):  -228749.805282 eV

Our DFT code, spin-polarised r²SCAN+U with U in eV of V 4.1, polymorph S27, seeded moments: last state (some lines and columns)
Crystal: 20 atoms, lattice volume = 686.847 Å³
Starting moments: Σ|m| = 12.28 μB on 4 of 20 sites
SCF iter   1: dr2=1.94e2  M=12.343 μB ∫|m|=14.081 μB
SCF iter   2: dr2=1.13e2  M=12.464 μB ∫|m|=13.700 μB
SCF iter   9: dr2=4.32e-3  M=11.897 μB ∫|m|=14.095 μB
SCF iter  16: F=-228749.848793 eV  dr2=1.93e-5  M=11.929 μB ∫|m|=14.163 μB
SCF converged after 16 iterations
Magnetization: 11.9288 μB (195.9644 up, 184.0356 down)
Absolute magnetization: 14.2020 μB (∫|ρ↑−ρ↓|, with the PAW one-centre terms)
E sigma→0 (E₀):  -228749.844382 eV

Our DFT code, spin-polarised r²SCAN+U with U in eV of V 4.05, polymorph S29, seeded moments: free atoms (some lines and columns)
Crystal: 60 atoms, lattice volume = 1958.875 Å³
Starting moments: Σ|m| = 12.88 μB on 18 of 60 sites
SCF iter   1: F=-685676.007934 eV  dr2=6.07e2  M=13.535 μB ∫|m|=16.700 μB
SCF iter   2: F=-686114.093707 eV  dr2=1.50e2  M=21.607 μB ∫|m|=27.941 μB
SCF iter  11: F=-686251.662513 eV  dr2=4.06e-1  M=28.001 μB ∫|m|=43.956 μB
SCF iter  21: F=-686252.176625 eV  dr2=2.58e-6  M=28.012 μB ∫|m|=43.741 μB
SCF converged after 21 iterations
Magnetization: 28.0125 μB (584.0062 up, 555.9938 down)
Absolute magnetization: 43.8703 μB (∫|ρ↑−ρ↓|, with the PAW one-centre terms)
E sigma→0 (E₀):  -686252.168881 eV

Our DFT code, spin-polarised r²SCAN+U with U in eV of V 4.05, polymorph S29, seeded moments: nominal charges (some lines and columns)
Crystal: 60 atoms, lattice volume = 1958.875 Å³
Starting moments: Σ|m| = 12.28 μB on 18 of 60 sites
SCF iter   1: dr2=7.53e2  M=12.336 μB ∫|m|=13.782 μB
SCF iter   2: dr2=1.95e2  M=15.966 μB ∫|m|=18.547 μB
SCF iter  23: F=-686221.025240 eV  dr2=3.33e1  M=28.420 μB ∫|m|=45.996 μB
SCF iter  44: F=-686252.270361 eV  dr2=4.54e-6  M=28.011 μB ∫|m|=42.461 μB
SCF converged after 44 iterations
Magnetization: 28.0111 μB (584.0055 up, 555.9945 down)
Absolute magnetization: 42.5767 μB (∫|ρ↑−ρ↓|, with the PAW one-centre terms)
E sigma→0 (E₀):  -686252.260612 eV

Our DFT code, spin-polarised r²SCAN+U with U in eV of V 4.05, polymorph S29, seeded moments: last state (some lines and columns)
Crystal: 60 atoms, lattice volume = 1958.875 Å³
Starting moments: Σ|m| = 37.16 μB on 26 of 60 sites
SCF iter   1: dr2=2.74e2  M=29.924 μB ∫|m|=37.298 μB
SCF iter   2: dr2=9.83e1  M=34.454 μB ∫|m|=41.365 μB
SCF iter   9: dr2=3.16e-2  M=28.022 μB ∫|m|=42.602 μB
SCF iter  17: F=-686252.270321 eV  dr2=5.99e-6  M=28.011 μB ∫|m|=42.479 μB
SCF converged after 17 iterations
Magnetization: 28.0113 μB (584.0056 up, 555.9944 down)
Absolute magnetization: 42.5942 μB (∫|ρ↑−ρ↓|, with the PAW one-centre terms)
E sigma→0 (E₀):  -686252.260595 eV

Our DFT code, spin-polarised r²SCAN+U with U in eV of V 4.39, polymorph S3, seeded moments: free atoms (some lines and columns)
Crystal: 20 atoms, lattice volume = 668.422 Å³
Starting moments: Σ|m| = 5.4 μB on 12 of 20 sites
SCF iter   1: F=-227868.698732 eV  dr2=9.27e2  M=1.613 μB ∫|m|=2.520 μB
SCF iter   2: F=-228674.328990 eV  dr2=8.97e1  M=7.279 μB ∫|m|=9.782 μB
SCF iter  32: F=-228750.397191 eV  dr2=7.77e-5  M=10.496 μB ∫|m|=14.039 μB
SCF iter  63: F=-228750.397098 eV  dr2=3.72e-6  M=10.496 μB ∫|m|=14.038 μB
SCF converged after 63 iterations
Magnetization: 10.4959 μB (195.2480 up, 184.7520 down)
Absolute magnetization: 14.0805 μB (∫|ρ↑−ρ↓|, with the PAW one-centre terms)
E sigma→0 (E₀):  -228750.396061 eV

Our DFT code, spin-polarised r²SCAN+U with U in eV of V 4.39, polymorph S3, seeded moments: nominal charges (some lines and columns)
Crystal: 20 atoms, lattice volume = 668.422 Å³
Starting moments: Σ|m| = 5.2 μB on 12 of 20 sites
SCF iter   1: dr2=8.75e2  M=3.328 μB ∫|m|=3.822 μB
SCF iter   2: dr2=1.90e2  M=5.346 μB ∫|m|=5.759 μB
SCF iter  18: F=-228750.623383 eV  dr2=3.25e-2  M=10.846 μB ∫|m|=13.604 μB
SCF iter  34: F=-228750.697636 eV  dr2=2.94e-6  M=10.985 μB ∫|m|=13.712 μB
SCF converged after 34 iterations
Magnetization: 10.9846 μB (195.4923 up, 184.5077 down)
Absolute magnetization: 13.7533 μB (∫|ρ↑−ρ↓|, with the PAW one-centre terms)
E sigma→0 (E₀):  -228750.692863 eV

Our DFT code, spin-polarised r²SCAN+U with U in eV of V 4.39, polymorph S3, seeded moments: last state (some lines and columns)
Crystal: 20 atoms, lattice volume = 668.422 Å³
Starting moments: Σ|m| = 11.99 μB on 5 of 20 sites
SCF iter   1: dr2=3.21e2  M=11.242 μB ∫|m|=12.883 μB
SCF iter   2: dr2=1.33e2  M=11.857 μB ∫|m|=13.433 μB
SCF iter  11: F=-228750.679299 eV  dr2=2.49e-2  M=10.883 μB ∫|m|=13.723 μB
SCF iter  21: F=-228750.692609 eV  dr2=3.41e-6  M=10.981 μB ∫|m|=13.711 μB
SCF converged after 21 iterations
Magnetization: 10.9813 μB (195.4907 up, 184.5093 down)
Absolute magnetization: 13.7521 μB (∫|ρ↑−ρ↓|, with the PAW one-centre terms)
E sigma→0 (E₀):  -228750.687849 eV

Our DFT code, spin-polarised r²SCAN+U with U in eV of V 4.03, polymorph S40, seeded moments: free atoms (some lines and columns)
Crystal: 60 atoms, lattice volume = 1961.200 Å³
Starting moments: Σ|m| = 13.49 μB on 20 of 60 sites
SCF iter   1: F=-685524.251036 eV  dr2=7.67e2  M=12.788 μB ∫|m|=16.122 μB
SCF iter   2: F=-686109.888767 eV  dr2=1.56e2  M=22.547 μB ∫|m|=30.202 μB
SCF iter  11: F=-686252.256291 eV  dr2=2.11e0  M=29.231 μB ∫|m|=44.192 μB
SCF iter  20: F=-686255.226628 eV  dr2=1.28e-5  M=29.222 μB ∫|m|=43.465 μB
SCF converged after 20 iterations
Magnetization: 29.2225 μB (584.6112 up, 555.3888 down)
Absolute magnetization: 43.5818 μB (∫|ρ↑−ρ↓|, with the PAW one-centre terms)
E sigma→0 (E₀):  -686255.217926 eV

Our DFT code, spin-polarised r²SCAN+U with U in eV of V 4.03, polymorph S40, seeded moments: nominal charges (some lines and columns)
Crystal: 60 atoms, lattice volume = 1961.200 Å³
Starting moments: Σ|m| = 12.89 μB on 20 of 60 sites
SCF iter   1: dr2=9.92e2  M=11.434 μB ∫|m|=12.887 μB
SCF iter   2: dr2=5.20e2  M=14.081 μB ∫|m|=15.648 μB
SCF iter  41: F=-686255.102320 eV  dr2=3.27e-4  M=29.502 μB ∫|m|=42.572 μB
SCF iter  81: F=-686255.182517 eV  dr2=1.17e-5  M=29.085 μB ∫|m|=42.751 μB
SCF converged after 81 iterations
Magnetization: 29.0846 μB (584.5423 up, 555.4577 down)
Absolute magnetization: 42.8634 μB (∫|ρ↑−ρ↓|, with the PAW one-centre terms)
E sigma→0 (E₀):  -686255.178134 eV

Our DFT code, spin-polarised r²SCAN+U with U in eV of V 4.03, polymorph S40, seeded moments: last state (some lines and columns)
Crystal: 60 atoms, lattice volume = 1961.200 Å³
Starting moments: Σ|m| = 37.98 μB on 27 of 60 sites
SCF iter   1: dr2=3.11e2  M=31.086 μB ∫|m|=38.070 μB
SCF iter   2: dr2=1.08e2  M=32.447 μB ∫|m|=39.541 μB
SCF iter   8: dr2=1.57e-1  M=29.048 μB ∫|m|=43.123 μB
SCF iter  15: F=-686255.195389 eV  dr2=3.86e-5  M=29.028 μB ∫|m|=42.996 μB
SCF converged after 15 iterations
Magnetization: 29.0276 μB (584.5138 up, 555.4862 down)
Absolute magnetization: 43.1110 μB (∫|ρ↑−ρ↓|, with the PAW one-centre terms)
E sigma→0 (E₀):  -686255.191938 eV

Our DFT code, spin-polarised r²SCAN+U with U in eV of V 4.33, polymorph S52, seeded moments: free atoms (some lines and columns)
Crystal: 20 atoms, lattice volume = 693.818 Å³
Starting moments: Σ|m| = 4 μB on 4 of 20 sites
SCF iter   1: F=-227936.330602 eV  dr2=8.52e2  M=3.579 μB ∫|m|=4.342 μB
SCF iter   2: F=-228642.638718 eV  dr2=1.20e2  M=6.775 μB ∫|m|=8.185 μB
SCF iter  32: F=-228747.717153 eV  dr2=5.47e-5  M=10.705 μB ∫|m|=14.670 μB
SCF iter  63: F=-228747.724410 eV  dr2=7.78e-6  M=10.339 μB ∫|m|=14.802 μB
SCF converged after 63 iterations
Magnetization: 10.3388 μB (195.1694 up, 184.8306 down)
Absolute magnetization: 14.8444 μB (∫|ρ↑−ρ↓|, with the PAW one-centre terms)
E sigma→0 (E₀):  -228747.718332 eV

Our DFT code, spin-polarised r²SCAN+U with U in eV of V 4.33, polymorph S52, seeded moments: nominal charges (some lines and columns)
Crystal: 20 atoms, lattice volume = 693.818 Å³
Starting moments: Σ|m| = 3.8 μB on 4 of 20 sites
SCF iter   1: dr2=9.91e2  M=3.635 μB ∫|m|=4.154 μB
SCF iter   2: dr2=1.53e2  M=5.408 μB ∫|m|=5.987 μB
SCF iter  10: F=-228741.495481 eV  dr2=3.08e0  M=6.523 μB ∫|m|=9.693 μB
SCF iter  18: F=-228747.724570 eV  dr2=4.01e-7  M=10.320 μB ∫|m|=14.814 μB
SCF converged after 18 iterations
Magnetization: 10.3195 μB (195.1598 up, 184.8402 down)
Absolute magnetization: 14.8569 μB (∫|ρ↑−ρ↓|, with the PAW one-centre terms)
E sigma→0 (E₀):  -228747.718511 eV

Our DFT code, spin-polarised r²SCAN+U with U in eV of V 4.33, polymorph S52, seeded moments: last state (some lines and columns)
Crystal: 20 atoms, lattice volume = 693.818 Å³
Starting moments: Σ|m| = 12.93 μB on 10 of 20 sites
SCF iter   1: dr2=3.65e2  M=11.571 μB ∫|m|=13.141 μB
SCF iter   2: dr2=1.61e2  M=11.821 μB ∫|m|=13.474 μB
SCF iter  13: F=-228747.719229 eV  dr2=3.74e-3  M=10.515 μB ∫|m|=14.741 μB
SCF iter  25: F=-228747.724458 eV  dr2=2.85e-6  M=10.335 μB ∫|m|=14.810 μB
SCF converged after 25 iterations
Magnetization: 10.3348 μB (195.1674 up, 184.8326 down)
Absolute magnetization: 14.8525 μB (∫|ρ↑−ρ↓|, with the PAW one-centre terms)
E sigma→0 (E₀):  -228747.718349 eV

Our DFT code, spin-polarised r²SCAN+U with U in eV of V 4.08, polymorph S7, seeded moments: free atoms (some lines and columns)
Crystal: 20 atoms, lattice volume = 696.733 Å³
Starting moments: Σ|m| = 4.46 μB on 7 of 20 sites
SCF iter   1: F=-226779.587354 eV  dr2=2.05e3  M=1.742 μB ∫|m|=2.391 μB
SCF iter   2: F=-228589.891442 eV  dr2=1.79e2  M=6.620 μB ∫|m|=8.526 μB
SCF iter  22: F=-228749.193141 eV  dr2=5.01e-4  M=8.018 μB ∫|m|=17.259 μB
SCF iter  42: F=-228749.211833 eV  dr2=3.65e-6  M=8.013 μB ∫|m|=17.270 μB
SCF converged after 42 iterations
Magnetization: 8.0128 μB (194.0064 up, 185.9936 down)
Absolute magnetization: 17.3308 μB (∫|ρ↑−ρ↓|, with the PAW one-centre terms)
E sigma→0 (E₀):  -228749.210962 eV

Our DFT code, spin-polarised r²SCAN+U with U in eV of V 4.08, polymorph S7, seeded moments: nominal charges (some lines and columns)
Crystal: 20 atoms, lattice volume = 696.733 Å³
Starting moments: Σ|m| = 4.26 μB on 7 of 20 sites
SCF iter   1: dr2=2.08e3  M=2.312 μB ∫|m|=2.840 μB
SCF iter   2: dr2=2.38e2  M=6.477 μB ∫|m|=6.957 μB
SCF iter  29: F=-228749.309114 eV  dr2=5.61e-4  M=8.002 μB ∫|m|=15.350 μB
SCF iter  56: F=-228749.338748 eV  dr2=1.10e-5  M=8.003 μB ∫|m|=15.513 μB
SCF converged after 56 iterations
Magnetization: 8.0032 μB (194.0016 up, 185.9984 down)
Absolute magnetization: 15.5618 μB (∫|ρ↑−ρ↓|, with the PAW one-centre terms)
E sigma→0 (E₀):  -228749.334457 eV

Our DFT code, spin-polarised r²SCAN+U with U in eV of V 4.08, polymorph S7, seeded moments: last state (some lines and columns)
Crystal: 20 atoms, lattice volume = 696.733 Å³
Starting moments: Σ|m| = 13.64 μB on 15 of 20 sites
SCF iter   1: dr2=1.21e3  M=9.695 μB ∫|m|=10.757 μB
SCF iter   2: dr2=2.91e2  M=10.384 μB ∫|m|=12.841 μB
SCF iter  11: F=-228749.093412 eV  dr2=3.16e-1  M=8.063 μB ∫|m|=15.439 μB
SCF iter  21: F=-228749.340224 eV  dr2=1.43e-5  M=8.018 μB ∫|m|=15.602 μB
SCF converged after 21 iterations
Magnetization: 8.0183 μB (194.0092 up, 185.9908 down)
Absolute magnetization: 15.6525 μB (∫|ρ↑−ρ↓|, with the PAW one-centre terms)
E sigma→0 (E₀):  -228749.337656 eV
